# The study of self-trapping for F2-2: Si4SnPbO12

Its other runs
| Program | Run | Functional | Cutoff or basis | Atoms | k-mesh | Energy (eV) | Levels round the gap (eV) |
| --- | --- | --- | --- | --- | --- | --- | --- |
| VASP | supercell | pbesol | 300 eV | 72 | one point | −536.33305 | 2.401 2.450 4.885 5.193 |
| VASP | supercell | r2scan+rvv10 | 420 eV | 72 | one point | −913.68593 | 2.339 2.386 5.401 5.703 |
| VASP | neutral supercell distorted for a carrier | pbesol | 300 eV | 72 | one point | −535.67484 | 2.820 3.363 4.866 5.187 |
| VASP | neutral supercell distorted for a carrier | pbesol | 300 eV | 72 | one point | −535.43024 | 3.387 3.743 4.833 5.150 |
| VASP | neutral supercell distorted for a carrier | pbesol | 300 eV | 72 | one point | −535.53651 | 2.559 3.162 4.864 5.193 |
| VASP | neutral supercell distorted for a carrier | pbesol | 300 eV | 72 | one point | −535.67082 | 2.820 3.367 4.863 5.186 |
| VASP | neutral supercell distorted for a carrier | pbesol | 300 eV | 72 | one point | −535.69866 | 2.724 3.334 4.857 5.179 |
| VASP | neutral supercell distorted for a carrier | r2scan+rvv10 | 420 eV | 72 | one point | −912.72525 | 3.467 3.785 5.331 5.640 |
| VASP | neutral supercell distorted for a carrier | r2scan+rvv10 | 420 eV | 72 | one point | −912.98471 | 2.881 3.361 5.364 5.681 |
| VASP | supercell | pbesol | 300 eV | 72 | one point | −536.33184 | 2.400 2.450 4.883 5.191 |
| VASP | supercell | pbesol | 300 eV | 72 | one point | −536.33180 | 2.401 2.450 4.881 5.189 |
| VASP | neutral supercell distorted for a carrier | pbesol | 300 eV | 72 | one point | −535.89462 | 2.846 2.877 4.840 5.142 |
| VASP | neutral supercell distorted for a carrier | pbesol | 300 eV | 72 | one point | −535.80272 | 2.970 3.083 4.841 5.143 |
| VASP | neutral supercell distorted for a carrier | pbesol | 300 eV | 72 | one point | −535.89867 | 2.827 2.846 4.839 5.144 |
| VASP | neutral supercell distorted for a carrier | pbesol | 300 eV | 72 | one point | −535.69261 | 2.818 3.343 4.869 5.188 |
| VASP | neutral supercell distorted for a carrier | pbesol | 300 eV | 72 | one point | −535.55217 | 3.101 3.421 4.825 5.119 |
| VASP | neutral supercell distorted for a carrier | pbesol | 300 eV | 72 | one point | −536.12719 | 2.630 2.659 4.840 5.144 |
| VASP | neutral supercell distorted for a carrier | r2scan+rvv10 | 420 eV | 72 | one point | −912.96810 | 2.922 3.377 5.372 5.686 |
